# A search for the first reaction for F1-1: KRbTlP3O9

Its self-consistent runs, the preliminary ones and those for corrections included. Energies and band edges depend on the cutoff and k-points, and different programs and functionals share no zero
| Program | Functional | Cutoff (eV) | Cell | Å³/atom | k-points | Energy (eV) | Pressure (GPa) | Largest force (eV/Å) |
| --- | --- | --- | --- | --- | --- | --- | --- | --- |
| VASP | r2scan+rvv10 (spin) | 500 | K4P4O12 | 15.108 | 8 | −186.92475 |  | 0.0706 |
| VASP | r2scan+rvv10 | 600 | K4P4O12 | 14.535 | 6 | −187.02253 | 0.037 | 0.0201 |
| VASP | r2scan+rvv10 | 600 | K4P4O12 | 14.535 | 28 | −187.02270 | −0.005 | 0.0200 |
| VASP | r2scan+rvv10 (spin) | 500 | Rb4P4O12 | 16.598 | 8 | −217.75120 |  | 0.0317 |
| VASP | r2scan+rvv10 | 600 | Rb4P4O12 | 16.068 | 6 | −217.81595 | 0.047 | 0.0150 |
| VASP | r2scan+rvv10 | 600 | Rb4P4O12 | 16.068 | 25 | −217.81622 | 0.028 | 0.0167 |
| VASP | r2scan+rvv10 (spin) | 500 | Tl8P8O24 | 16.238 | 4 | −710.46755 |  | 0.1203 |
| VASP | r2scan+rvv10 | 600 | Tl8P8O24 | 15.539 | 3 | −710.66073 | 0.056 | 0.0112 |
| VASP | r2scan+rvv10 | 600 | Tl8P8O24 | 15.539 | 9 | −710.66923 | −0.011 | 0.0132 |
| VASP | r2scan+rvv10 | 600 | O1H2 | 650.000 | 1 | −15.06425 | −0.002 | 0.0013 |
| VASP | r2scan+rvv10 | 600 | O1H2 | 650.000 | 1 | −15.06427 | −0.002 | 0.0012 |
| VASP | r2scan+rvv10 (spin) | 500 | H24O12 | 7.553 | 6 | −189.25167 |  | 0.1471 |
| VASP | r2scan+rvv10 | 600 | H24O12 | 7.623 | 6 | −189.36414 | 0.038 | 0.0126 |
| VASP | r2scan+rvv10 | 600 | H24O12 | 7.623 | 16 | −189.36338 | −0.244 | 0.0133 |
| VASP | r2scan+rvv10 (spin) | 500 | H24O12 | 7.799 | 6 | −189.14530 |  | 0.1302 |
| VASP | r2scan+rvv10 | 600 | H24O12 | 7.701 | 6 | −189.29033 | 0.054 | 0.0072 |
| VASP | r2scan+rvv10 | 600 | H24O12 | 7.701 | 18 | −189.29000 | −0.189 | 0.0077 |
| VASP | r2scan+rvv10 (spin) | 500 | H8O4 | 6.227 | 12 | −63.04217 |  | 0.1829 |
| VASP | r2scan+rvv10 | 600 | H8O4 | 6.065 | 12 | −63.09342 | 0.128 | 0.0228 |
| VASP | r2scan+rvv10 | 600 | H8O4 | 6.065 | 40 | −63.09315 | −0.150 | 0.0230 |
| VASP | r2scan+rvv10 (spin) | 500 | K2H4P2O8 | 12.065 | 8 | −125.73212 |  | 0.1360 |
| VASP | r2scan+rvv10 | 600 | K2H4P2O8 | 11.716 | 8 | −125.77991 | 0.027 | 0.0188 |
| VASP | r2scan+rvv10 | 600 | K2H4P2O8 | 11.716 | 24 | −125.77979 | −0.009 | 0.0185 |
| VASP | r2scan+rvv10 (spin) | 500 | Rb2H4P2O8 | 13.254 | 8 | −141.07611 |  | 0.1421 |
| VASP | r2scan+rvv10 | 600 | Rb2H4P2O8 | 12.915 | 7 | −141.11234 | 0.037 | 0.0167 |
| VASP | r2scan+rvv10 | 600 | Rb2H4P2O8 | 12.915 | 24 | −141.11304 | −0.038 | 0.0168 |
| VASP | r2scan+rvv10 (spin) | 500 | Rb2Tl2H8P4O16 | 13.337 | 6 | −350.55107 |  | 0.2797 |
| VASP | r2scan+rvv10 | 600 | Rb2Tl2H8P4O16 | 12.534 | 5 | −350.82498 | 0.022 | 0.0235 |
| VASP | r2scan+rvv10 | 600 | Rb2Tl2H8P4O16 | 12.534 | 21 | −350.82755 | −0.019 | 0.0241 |
